# Powder patterns and thermal motion: Co12PbO19, polymorph S7

DFT here is VASP in r²SCAN+rVV10.

The nominal charges in Co12PbO19 are Co +3, Pb +2 and O -2.

Conventional cell of polymorph S7 at 300 K, from DFT's static cell and the learned potential's expansion by zero-point and thermal motion together
| Space group | a (Å) | b | c | α (°) | β | γ |
| --- | --- | --- | --- | --- | --- | --- |
| Cm | 9.750 | 5.639 | 22.005 | 90.0 | 93.9 | 90.0 |

Its highest X-ray peaks from 2θ = 3.1° to 70°, simulated for a wavelength of 1.5406 Å and lines 0.12° wide, each given by the reflection that adds the most at its top, and how far the learned potential's own cell would shift that
| h k l | d (Å) | 2θ (°) | Peak's height (highest = 100) | Shift in 2θ (°) |
| --- | --- | --- | --- | --- |
| 0 0 6 | 3.659 | 24.31 | 72 | −0.11 |
| 3 1 0 | 2.811 | 31.81 | 100 | −0.01 |
| 1 1 −7 | 2.680 | 33.41 | 77 | −0.12 |
| 1 1 7 | 2.598 | 34.49 | 75 | −0.09 |
| 0 2 4 | 2.508 | 35.77 | 86 | 0.01 |
| 6 2 −1 | 1.408 | 66.34 | 80 | −0.02 |

Mean square displacements in S7 at 300 K, in the learned potential (Å²)
| O | Co | Pb |
| --- | --- | --- |
| 0.0044 | 0.0031 | 0.0086 |

Limits and warnings
Texture, absorption, anomalous scattering and diffuse scattering are left out.
The neutron pattern is the nuclei's alone, with no magnetic lines.
For Pb in S7 51% of the rms force isn't harmonic at 600 K, so that element's motion is rough from there.
No separate long-range electric term is added to the phonons, so the splitting of longitudinal from transverse optical modes is missing at Γ and rough near it.
Fluorescence from Co would raise the background at this wavelength (copper Kα₁).


DFT did not finish relaxing S7, so its peaks' angles, and their shifts in the learned potential's cell, are for a cell that isn't
  at DFT's minimum.